# The study of a defect in HSE06 for S1: Al5N3P2O12

Its self-consistent runs, the preliminary ones and those for corrections included. Energies and band edges depend on the cutoff and k-points, and different programs and functionals share no zero. A gap that is reported also takes in k-points off these meshes
| Program | Functional | Cutoff (eV) | Cell | Å³/atom | k-points | Energy (eV) | Band edges on its mesh (eV) | Pressure (GPa) | Largest force (eV/Å) |
| --- | --- | --- | --- | --- | --- | --- | --- | --- | --- |
| Our DFT code | r2scan+rvv10 | 500 | Al10P4O24N6 | 12.534 | 14 | −24427.75083 | 3.5021 7.0360 | 0.056 | 0.5724 |
| Our DFT code | r2scan+rvv10 | 500 | Al10P4O24N6 | 12.541 | 14 | −24427.75562 | 3.4928 7.0564 | 0.000 | 0.0031 |
| Our DFT code | r2scan+rvv10 | 500 | Al10P4O24N6 | 12.541 | 42 | −24427.75565 | 3.5000 7.0554 | 0.000 | 0.0031 |
| Our DFT code | r2scan (the frozen core as stored) | 500 | Al10P4O24N6 | 12.541 | 14 | −24442.64593 | 3.5019 7.0656 | 0.417 | 0.1509 |
| Our DFT code | r2scan (the frozen core as stored) | 500 | Al10P4O24N6 | 12.541 | 42 | −24442.64596 | 3.5091 7.0646 | 0.417 | 0.1510 |
| Our DFT code | r2scan (the frozen core as stored) | 500 | Al10P4O24N6 | 12.541 | 42 | −24442.64596 | 3.5091 7.0646 |  |  |
| Our DFT code | hse06 (the frozen core as stored) | 500 | Al10P4O24N6 | 12.541 | 7 | −24363.37108 | 2.8856 7.7575 |  |  |
| Our DFT code | r2scan (the frozen core as stored) | 500 | Al10P4O24N6 | 12.541 | 19 | −24442.64589 | 3.5126 7.0656 | 0.417 | 0.1509 |
| VASP | r2scan | 420 | Al10P4O24N6 | 12.541 | 19 | −412.21673 |  | −1.848 | 2.9051 |
| VASP | r2scan+rvv10 | 420 | Al10P4O24N6 | 12.541 | 19 | −405.22405 |  | −2.538 | 2.9996 |
| Our DFT code | r2scan | 500 | Al10P4O24N6 | 12.541 | 14 | −24442.63464 | 3.5117 7.0721 | 0.705 | 0.1147 |
| Our DFT code | r2scan | 500 | Al10P4O24N6 | 12.541 | 42 | −24442.63467 | 3.5188 7.0711 | 0.705 | 0.1148 |
| Our DFT code | r2scan | 500 | Al10P4O24N6 | 12.541 | 14 | −24442.63464 | 3.5117 7.0721 |  |  |

Its other runs
| Program | Run | Functional | Cutoff or basis | Atoms | k-mesh | Charge | Energy (eV) | Levels round the gap (eV) |
| --- | --- | --- | --- | --- | --- | --- | --- | --- |
| VASP | supercell | pbesol | 420 eV | 88 | one point |  | −685.22286 | 2.263 2.269 5.329 5.337 |
| VASP | supercell | pbesol | 420 eV | 88 | one point | -1 | −679.32091 | 3.955 4.122 5.154 5.463 |
| VASP | supercell | pbesol | 420 eV | 88 | one point | -1 | −680.34024 | 2.881 3.408 5.290 5.589 |
| VASP | supercell | pbesol | 420 eV | 88 | one point | -1 | −680.07409 | 2.484 2.814 5.165 5.369 |
| VASP | supercell | pbesol | 420 eV | 88 | one point | +1 | −686.96760 | 1.405 2.425 4.578 5.241 |
| VASP | supercell | pbesol | 420 eV | 88 | one point | +1 | −686.95146 | 1.407 2.429 4.489 5.234 |
| VASP | supercell | pbesol | 420 eV | 88 | one point | +1 | −685.86228 | 1.779 2.386 4.883 5.315 |
| VASP | supercell | pbesol | 420 eV | 88 | one point |  | −683.88073 | 2.281 2.687 5.317 5.496; 2.243 2.283 3.831 5.317 |
| VASP | supercell | pbesol | 420 eV | 88 | one point |  | −683.88093 | 2.276 2.691 5.317 5.475; 2.246 2.278 3.834 5.317 |
| VASP | supercell | pbesol | 420 eV | 88 | one point |  | −683.88050 | 2.284 2.710 5.307 5.494; 2.227 2.285 3.865 5.307 |
| VASP | supercell | r2scan+rvv10 | 420 eV | 88 | one point |  | −810.69620 | 2.082 2.086 5.505 5.512 |
| VASP | supercell | r2scan+rvv10 | 420 eV | 88 | one point | -1 | −805.52334 | 2.648 3.274 5.485 5.736 |
| VASP | supercell | r2scan+rvv10 | 420 eV | 88 | one point | +1 | −812.09955 | 1.078 2.266 4.748 5.441 |
| VASP | supercell | r2scan+rvv10 | 420 eV | 88 | one point |  | −809.20064 | 2.110 2.381 5.496 5.660; 2.034 2.111 4.397 5.496 |
| VASP | supercell | pbesol | 420 eV | 88 | one point |  | −685.22295 | 2.235 2.292 5.328 5.335 |
| VASP | supercell | hse06 | 420 eV | 88 | one point | +1 | −808.04697 | 0.262 1.661 5.120 6.090 |
| VASP | supercell | hse06 | 420 eV | 88 | one point |  | −806.62251 | 1.473 1.475 6.194 6.202 |
| VASP | supercell | hse06 | 420 eV | 88 | one point |  | −805.01701 | 1.492 1.841 6.182 6.334; 1.388 1.493 4.702 6.182 |
| VASP | supercell | hse06 | 420 eV | 88 | one point | -1 | −801.27846 | 2.097 2.788 6.180 6.334 |
